# Self-consistent phonons for S2: Na5SbO

Its self-consistent runs, the preliminary ones and those for corrections included. Energies and band edges depend on the cutoff and k-points, and different programs and functionals share no zero. A gap that is reported also takes in k-points off these meshes
| Program | Functional | Cutoff (eV) | Cell | Å³/atom | k-points | Energy (eV) | Band edges on its mesh (eV) | Pressure (GPa) | Largest force (eV/Å) |
| --- | --- | --- | --- | --- | --- | --- | --- | --- | --- |
| Our DFT code | r2scan+rvv10 | 500 | Na10Sb2O2 | 21.285 | 13 | −29020.12226 | 4.0932 5.4087 | 0.154 | 0.0231 |
| Our DFT code | r2scan+rvv10 | 500 | Na10Sb2O2 | 21.405 | 13 | −29020.12615 | 4.0518 5.3536 | 0.003 | 0.0050 |
| Our DFT code | r2scan+rvv10 | 500 | Na10Sb2O2 | 21.405 | 46 | −29020.12960 | 4.0508 5.3532 | 0.006 | 0.0041 |
| Our DFT code | r2scan+rvv10 | 500 | Na10Sb2O2 | 21.405 | 16 | −29020.12800 | 3.9996 5.7693 | 0.007 | 0.0064 |
| Our DFT code | r2scan+rvv10 | 500 | Na40Sb8O8 | 22.656 | 4 | −116075.03189 | 3.6566 5.1148 | −0.120 | 2.3090 |
| Our DFT code | r2scan+rvv10 | 500 | Na40Sb8O8 | 22.656 | 4 | −116075.89084 | 3.7869 5.0970 | −0.532 | 1.9158 |
| Our DFT code | r2scan+rvv10 | 500 | Na40Sb8O8 | 22.656 | 4 | −116075.78065 | 3.6944 5.1072 | −0.388 | 2.7152 |
| Our DFT code | r2scan+rvv10 | 500 | Na40Sb8O8 | 22.656 | 4 | −116076.18471 | 3.6479 5.1332 | −0.395 | 3.4185 |
| Our DFT code | r2scan+rvv10 | 500 | Na40Sb8O8 | 22.656 | 4 | −116074.74557 | 3.6598 5.1403 | 0.099 | 5.1040 |
| Our DFT code | r2scan+rvv10 | 500 | Na40Sb8O8 | 22.656 | 4 | −116075.62268 | 3.6887 5.0828 | −0.278 | 1.6421 |
| Our DFT code | r2scan+rvv10 | 500 | Na40Sb8O8 | 22.656 | 4 | −116076.36995 | 3.6568 5.1407 | −0.342 | 1.9862 |
| Our DFT code | r2scan+rvv10 | 500 | Na40Sb8O8 | 22.656 | 4 | −116076.70921 | 3.6141 5.1412 | −0.298 | 1.9080 |
| Our DFT code | r2scan+rvv10 | 500 | Na40Sb8O8 | 22.656 | 4 | −116076.72473 | 3.6468 5.1267 | −0.775 | 1.3580 |
| Our DFT code | r2scan+rvv10 | 500 | Na40Sb8O8 | 22.656 | 4 | −116075.57040 | 3.6486 5.1049 | −0.429 | 1.6817 |
| Our DFT code | r2scan+rvv10 | 500 | Na40Sb8O8 | 22.656 | 4 | −116075.81325 | 3.6892 5.1212 | −0.257 | 2.0935 |
| Our DFT code | r2scan+rvv10 | 500 | Na40Sb8O8 | 22.656 | 4 | −116075.51944 | 3.6395 5.1247 | −0.421 | 1.7704 |
| Our DFT code | r2scan+rvv10 | 500 | Na40Sb8O8 | 22.656 | 4 | −116076.46107 | 3.7271 5.1433 | −0.697 | 1.4147 |
| Our DFT code | r2scan+rvv10 | 500 | Na40Sb8O8 | 22.656 | 4 | −116075.92670 | 3.6504 5.1305 | −0.444 | 2.4997 |
